# Optical properties: GdTlSnS4, polymorph S16

The nominal charges in GdTlSnS4 are Gd +3, Tl +1, Sn +4 and S -2.

Optical properties of GdTlSnS4 in polymorph S16
Structure: S16 (P1), 28 atoms
Spins: collinear, with opposed sublattices, the lowest order found in this cell; U − J: Gd 4.9 eV, as calculated in VASP for this composition, from linear response
Method: independent electrons in r²SCAN+rVV10+U, shifted by 0.47 eV to HSE06's gap
Left out: excitons, local fields (not in the ±; a field response has them), transitions that need a phonon, spin–orbit coupling in the spectrum, bands over 22 eV up, transitions within an open shell
Not converged: absorption just above the edge, and so its onset and a film's efficiency
Not converged with the k-mesh: the birefringence


VASP, diagonal of the static dielectric tensor before the shift (principal values and birefringence use the whole tensor)
     E(ev)        X           Y           Z
    0.000000    7.632390    8.499003    8.023585

VASP, HSE06's levels at the band edges (eV)
 spin component 2
 k-point     1 :       0.0000    0.0000    0.0000
  band No.  band energies     occupation
    141       3.5197      1.00000
    142       3.7445      1.00000
    143       5.4175      0.00000
    144       5.7972      0.00000
 spin component 1
 k-point     1 :       0.0000    0.0000    0.0000
  band No.  band energies     occupation
    141       3.5000      1.00000
    142       3.7177      1.00000
    143       5.3878      0.00000
    144       5.7488      0.00000

Direct transitions in r²SCAN+rVV10+U, with oscillator strengths f along x, y, z
lowest: 1.196 eV at Γ in spin 1, (S p 57% and Tl s 28%) → (Sn s 36%, S p 26% and S s 11%), f = 0.0000, 0.0026, 0.0211
lowest with f ≥ 0.05: 1.506 eV at Γ in spin 1, (S p 83%) → (Sn s 36%, S p 26% and S s 11%), f = 0.0614, 0.0094, 0.0032

First and highest prominent peaks of the mean ε₂ below 12 eV
5.40 eV: 11.08, S p → Gd d 19% and S p → Gd f 15%

Gap within each spin, in r²SCAN+U and in HSE06, both at 500 eV on a 4×2×1 mesh plus the band edges' points, with no rVV10 (eV)
spin 1: 1.22, 1.67
spin 2: 1.23, 1.67

Colour of daylight after 10 µm (CIELAB)
after the shift: L* 15, a* 54, b* 26
with no shift: L* 0, a* 0, b* 0

Values (± is the change between k-meshes, and at least the last digit)
Gap in r²SCAN+rVV10+U (eV): 1.18
Gap in HSE06 (eV): 1.64 ± 0.02
Least direct gap after the shift (eV): 1.66 ± 0.02
Gap in HSE06 with r²SCAN+U's spin–orbit change (eV): 1.64 ± 0.02
Mean electronic permittivity after the shift: 7.42 ± 0.06
Most that the missing bands could add to it, by the sum rule: 0.44
Mean permittivity with no shift: 8.05
Mean index at 1064 nm: 2.797 ± 0.014
Birefringence at 1064 nm without local fields: 0.156 ± 0.099
Energy at which absorption first reaches 1 per µm (eV): 2.08 ± 0.25
Absorption 0.5 eV above the least direct gap (1/µm): 1.0 ± 0.8
Ideal solar efficiency of a 500 nm film (%): 15.9 ± 4.3
Solar limit of a perfect absorber with the same gap (%): 30.1 ± 0.4



Wall time and hardware
r²SCAN+rVV10+U, self-consistent (for the spectrum), in VASP at 600 eV, 28 atoms of S16 (P1), 6 k-points, 180 bands: 1707 s on 16 CPU cores (AMD EPYC)
r²SCAN+rVV10+U, dielectric function at the held density (for the spectrum), in VASP at 600 eV, 28 atoms of S16 (P1), 2 k-points, 344 bands: 454 s on 16 CPU cores (AMD EPYC)
r²SCAN+rVV10+U, dielectric function at the held density (for the spectrum), in VASP at 600 eV, 28 atoms of S16 (P1), 12 k-points, 352 bands: 2781 s on 16 CPU cores (AMD EPYC)
r²SCAN+rVV10+U, dipoles at single k-points at the held density (for the spectrum), in VASP at 600 eV, 28 atoms of S16 (P1), 2 k-points, 192 bands: 601 s on 16 CPU cores (AMD EPYC)
r²SCAN+U, self-consistent (for HSE06's gap), in VASP at 500 eV, 28 atoms of S16 (P1), 6 k-points, 180 bands: 737 s on 16 CPU cores (AMD EPYC)
r²SCAN+U, continued with the band edges' points (for HSE06's gap), in VASP at 500 eV, 28 atoms of S16 (P1), 6 k-points, 180 bands: 184 s on 16 CPU cores (AMD EPYC)
HSE06, self-consistent from converged r²SCAN+U orbitals (for HSE06's gap), in VASP at 500 eV, 28 atoms of S16 (P1), 6 k-points, 160 bands: 3609 s on 16 CPU cores (AMD EPYC)
r²SCAN+U, self-consistent (for the error bar of HSE06's gap), in VASP at 500 eV, 28 atoms of S16 (P1), 2 k-points, 180 bands: 408 s on 16 CPU cores (AMD EPYC)
r²SCAN+U, continued with the band edges' points (for the error bar of HSE06's gap), in VASP at 500 eV, 28 atoms of S16 (P1), 2 k-points, 180 bands: 108 s on 16 CPU cores (AMD EPYC)
HSE06, self-consistent from converged r²SCAN+U orbitals (for the error bar of HSE06's gap), in VASP at 500 eV, 28 atoms of S16 (P1), 2 k-points, 160 bands: 961 s on 16 CPU cores (AMD EPYC)
r²SCAN+U, self-consistent (for the spin–orbit change), in VASP at 500 eV, 28 atoms of S16 (P1), 2 k-points, 180 bands: 386 s on 16 CPU cores (AMD EPYC)
r²SCAN+U, continued with the band edges' points (for the spin–orbit change), in VASP at 500 eV, 28 atoms of S16 (P1), 2 k-points, 180 bands: 113 s on 16 CPU cores (AMD EPYC)
Rough PBE+U steps, only to start the orbitals of spinors (for the spin–orbit change; the 3 starts that it took to settle the electrons), in VASP at 500 eV, 28 atoms of S16 (P1), 3 k-points, 360 bands: 1644 s on 16 CPU cores (AMD EPYC)
r²SCAN+U with spin–orbit coupling, self-consistent (for the spin–orbit change; the 4 passes that it took to settle the electrons), in VASP at 500 eV, 28 atoms of S16 (P1), 3 k-points, 360 bands: 12549 s on 16 CPU cores (AMD EPYC)
r²SCAN+U with spin–orbit coupling, continued with the band edges' points (for the spin–orbit change), in VASP at 500 eV, 28 atoms of S16 (P1), 3 k-points, 360 bands: 323 s on 16 CPU cores (AMD EPYC)

Further known sources of error: the limited number of empty bands.
